# A search under pressure: Cs6KTlZn6Au4Cl24

DFT here is VASP in r²SCAN+rVV10.

S1 at 0.5 GPa, as DFT relaxed it:
P1; a 9.389, b 9.625, c 13.955, α 81.4, β 77.1, γ 89.0
Cs 0.735 0.012 0.684
Cs 0.789 0.250 0.003
Cs 0.055 0.859 0.945
Cs 0.203 0.989 0.286
Cs 0.958 0.481 0.590
Cs 0.437 0.421 0.362
K 0.413 0.544 0.748
Tl 0.092 0.388 0.139
Zn 0.497 0.849 0.023
Zn 0.840 0.240 0.393
Zn 0.203 0.160 0.680
Zn 0.634 0.891 0.425
Zn 0.369 0.187 0.886
Zn 0.250 0.815 0.579
Au 0.774 0.613 0.896
Au 0.733 0.883 0.177
Au 0.431 0.491 0.040
Au 0.913 0.677 0.285
Cl 0.719 0.655 0.743
Cl 0.237 0.707 0.451
Cl 0.129 0.707 0.727
Cl 0.979 0.171 0.774
Cl 0.837 0.579 0.047
Cl 0.516 0.764 0.182
Cl 0.395 0.697 0.941
Cl 0.704 0.942 0.931
Cl 0.188 0.340 0.907
Cl 0.585 0.289 0.825
Cl 0.447 0.290 0.144
Cl 0.327 0.025 0.031
Cl 0.076 0.312 0.373
Cl 0.686 0.302 0.525
Cl 0.777 0.329 0.252
Cl 0.139 0.682 0.181
Cl 0.516 0.049 0.347
Cl 0.939 0.019 0.153
Cl 0.853 0.991 0.432
Cl 0.696 0.662 0.404
Cl 0.495 0.827 0.588
Cl 0.348 0.033 0.774
Cl 0.171 0.041 0.553
Cl 0.302 0.369 0.613
Cs has 7 to 10 Cl at 3.31–3.81 Å; K has 7 Cl at 3.05–3.25 Å; Tl has 6 Cl at 3.03–3.46 Å; Zn has 4 Cl at 2.18–2.39 Å; Au has 2 Cl at 2.27–2.34 Å.

VASP's OSZICAR for S1 at 0.5 GPa, and the stress from its OUTCAR, to which the script adds a correction for the finite basis (the Pulay stress):
       N       E                     dE             d eps       ncg     rms          rms(c)
DAV:   1    -0.668347197883E+03   -0.66835E+03   -0.89648E+00  7176   0.139E+01    0.758E+00
DAV:   2    -0.668310881098E+03    0.36317E-01   -0.70609E-01  8536   0.128E+01    0.522E+00
DAV:   3    -0.668314940303E+03   -0.40592E-02   -0.18879E-01  8768   0.584E+00    0.161E+00
DAV:   4    -0.668315178027E+03   -0.23772E-03   -0.57932E-02  8496   0.424E+00    0.505E-01
DAV:   5    -0.668315057745E+03    0.12028E-03   -0.13481E-02  8848   0.137E+00    0.330E-01
DAV:   6    -0.668315458307E+03   -0.40056E-03   -0.43532E-03  8000   0.470E-01    0.212E-01
DAV:   7    -0.668315289958E+03    0.16835E-03   -0.86031E-04  8040   0.638E-01    0.678E-02
DAV:   8    -0.668315332399E+03   -0.42441E-04   -0.34024E-04  6928   0.107E-01    0.230E-02
DAV:   9    -0.668315330094E+03    0.23053E-05   -0.31342E-05  4376   0.812E-02
   1 F= -.66831533E+03 E0= -.66831533E+03  d E =-.592657E-89
  in kB       4.18833     4.22896     4.16100    -0.01336     0.04963     0.02825
  external pressure =        4.19 kB  Pullay stress =        0.00 kB

S15 at 0.5 GPa, as DFT relaxed it:
P1; a 9.388, b 11.894, c 12.593, α 68.6, β 76.9, γ 66.9
Cs 0.374 0.888 0.018
Cs 0.481 0.708 0.418
Cs 0.025 0.550 0.347
Cs 0.115 0.408 0.758
Cs 0.663 0.256 0.689
Cs 0.766 0.069 0.086
K 0.829 0.424 0.104
Tl 0.317 0.529 0.002
Zn 0.887 0.904 0.443
Zn 0.878 0.762 0.003
Zn 0.632 0.548 0.758
Zn 0.507 0.417 0.349
Zn 0.265 0.195 0.102
Zn 0.261 0.059 0.658
Au 0.106 0.828 0.661
Au 0.676 0.853 0.712
Au 0.474 0.123 0.380
Au 0.042 0.131 0.442
Cl 0.722 0.685 0.153
Cl 0.016 0.038 0.319
Cl 0.407 0.960 0.525
Cl 0.081 0.729 0.542
Cl 0.732 0.951 0.892
Cl 0.771 0.848 0.349
Cl 0.597 0.695 0.852
Cl 0.374 0.111 0.758
Cl 0.353 0.384 0.512
Cl 0.791 0.562 0.597
Cl 0.060 0.781 0.080
Cl 0.749 0.368 0.894
Cl 0.379 0.604 0.227
Cl 0.402 0.565 0.720
Cl 0.150 0.348 0.193
Cl 0.003 0.610 0.913
Cl 0.060 0.231 0.563
Cl 0.417 0.273 0.948
Cl 0.741 0.395 0.384
Cl 0.416 0.008 0.210
Cl 0.140 0.919 0.783
Cl 0.078 0.180 0.027
Cl 0.740 0.017 0.567
Cl 0.553 0.281 0.238
Cs has 9 or 10 Cl at 3.34–4.17 Å; K has 7 Cl at 3.11–3.45 Å; Tl has 7 Cl at 3.07–3.67 Å; Zn has 4 Cl at 2.18–2.36 Å; Au has 2 Cl at 2.30–2.32 Å.

VASP's OSZICAR for S15 at 0.5 GPa, and the stress from its OUTCAR, to which the script adds a correction for the finite basis (the Pulay stress):
       N       E                     dE             d eps       ncg     rms          rms(c)
DAV:   1    -0.668249938300E+03   -0.66825E+03   -0.88985E+00  7320   0.178E+01    0.926E+00
DAV:   2    -0.668207113475E+03    0.42825E-01   -0.79636E-01  8576   0.140E+01    0.568E+00
DAV:   3    -0.668212286859E+03   -0.51734E-02   -0.12383E-01  8672   0.364E+00    0.159E+00
DAV:   4    -0.668214224967E+03   -0.19381E-02   -0.25447E-02  8904   0.995E-01    0.373E-01
DAV:   5    -0.668214146817E+03    0.78150E-04   -0.37692E-03  8328   0.500E-01    0.217E-01
DAV:   6    -0.668214126027E+03    0.20789E-04   -0.10459E-03  8464   0.539E-01    0.107E-01
DAV:   7    -0.668214191428E+03   -0.65401E-04   -0.33655E-04  7640   0.269E-01    0.422E-02
DAV:   8    -0.668214170702E+03    0.20726E-04   -0.67167E-05  5120   0.700E-02    0.244E-02
DAV:   9    -0.668214152292E+03    0.18411E-04   -0.24198E-05  4176   0.439E-02    0.155E-02
DAV:  10    -0.668214148654E+03    0.36381E-05   -0.16377E-05  3760   0.405E-02
   1 F= -.66821415E+03 E0= -.66821415E+03  d E =-.430234E-89
  in kB       4.80919     4.67610     4.84292    -0.00883     0.08695     0.06517
  external pressure =        4.78 kB  Pullay stress =        0.00 kB

S2 at 0.5 GPa, as DFT relaxed it:
P1; a 9.486, b 9.949, c 13.440, α 80.9, β 77.3, γ 89.4
Cs 0.779 0.235 0.009
Cs 0.051 0.816 0.968
Cs 0.193 0.978 0.305
Cs 0.989 0.500 0.578
Cs 0.447 0.430 0.346
Cs 0.486 0.534 0.697
K 0.709 0.040 0.692
Tl 0.089 0.401 0.138
Zn 0.510 0.847 0.017
Zn 0.846 0.242 0.401
Zn 0.165 0.151 0.683
Zn 0.624 0.911 0.428
Zn 0.341 0.173 0.900
Zn 0.254 0.814 0.599
Au 0.790 0.631 0.865
Au 0.737 0.876 0.181
Au 0.425 0.497 0.030
Au 0.900 0.680 0.310
Cl 0.778 0.725 0.700
Cl 0.289 0.706 0.461
Cl 0.158 0.677 0.744
Cl 0.942 0.202 0.757
Cl 0.805 0.559 0.033
Cl 0.525 0.757 0.183
Cl 0.412 0.703 0.928
Cl 0.718 0.936 0.924
Cl 0.171 0.326 0.913
Cl 0.565 0.252 0.837
Cl 0.425 0.292 0.132
Cl 0.328 0.002 0.043
Cl 0.085 0.298 0.376
Cl 0.702 0.314 0.537
Cl 0.782 0.331 0.255
Cl 0.129 0.672 0.213
Cl 0.524 0.057 0.328
Cl 0.940 0.010 0.160
Cl 0.838 0.003 0.447
Cl 0.678 0.682 0.423
Cl 0.488 0.887 0.596
Cl 0.295 0.027 0.790
Cl 0.123 0.004 0.573
Cl 0.300 0.328 0.595
Cs has 7 to 9 Cl at 3.30–3.94 Å; K has 7 Cl at 3.10–3.33 Å; Tl has 6 Cl at 3.02–3.56 Å; Zn has 4 Cl at 2.19–2.36 Å; Au has 2 Cl at 2.27–2.34 Å.

VASP's OSZICAR for S2 at 0.5 GPa, and the stress from its OUTCAR, to which the script adds a correction for the finite basis (the Pulay stress):
       N       E                     dE             d eps       ncg     rms          rms(c)
DAV:   1    -0.668362350936E+03   -0.66836E+03   -0.10596E+01  8080   0.257E+01    0.758E+00
DAV:   2    -0.668194679109E+03    0.16767E+00   -0.15325E+00  7944   0.265E+01    0.542E+00
DAV:   3    -0.668208801923E+03   -0.14123E-01   -0.21953E-01  8960   0.402E+00    0.285E+00
DAV:   4    -0.668209522400E+03   -0.72048E-03   -0.39396E-02  8744   0.341E+00    0.390E-01
DAV:   5    -0.668210125916E+03   -0.60352E-03   -0.17400E-02  8776   0.198E+00    0.280E-01
DAV:   6    -0.668210286034E+03   -0.16012E-03   -0.21455E-03  7880   0.443E-01    0.198E-01
DAV:   7    -0.668210295178E+03   -0.91443E-05   -0.46961E-04  7920   0.414E-01    0.495E-02
DAV:   8    -0.668210296840E+03   -0.16619E-05   -0.22941E-04  6792   0.204E-01    0.241E-02
DAV:   9    -0.668210286602E+03    0.10238E-04   -0.24857E-05  4312   0.553E-02
   1 F= -.66821029E+03 E0= -.66821029E+03  d E =-.348468E-20
  in kB       4.02988     4.04718     3.95848    -0.07625     0.03413     0.02585
  external pressure =        4.01 kB  Pullay stress =        0.00 kB

Au at 0.5 GPa, as DFT relaxed it:
Fm-3m; a 4.096, b 4.096, c 4.096, α 90.0, β 90.0, γ 90.0
Au 4a 0.000 0.000 0.000
Au has 12 neighbours at 2.90 Å.

VASP's OSZICAR for Au at 0.5 GPa, and the stress from its OUTCAR, to which the script adds a correction for the finite basis (the Pulay stress):
       N       E                     dE             d eps       ncg     rms          rms(c)
DAV:   1    -0.494414757319E+02   -0.49441E+02   -0.60233E-01  8016   0.127E+01    0.532E+00
DAV:   2    -0.494278129449E+02    0.13663E-01   -0.90208E-03  7904   0.184E+00    0.355E+00
DAV:   3    -0.494271756087E+02    0.63734E-03   -0.33934E-03  7912   0.834E-01    0.675E-01
DAV:   4    -0.494270632808E+02    0.11233E-03   -0.27939E-04  7160   0.445E-01    0.310E-02
DAV:   5    -0.494270730829E+02   -0.98021E-05   -0.14508E-05  6680   0.392E-02    0.166E-02
DAV:   6    -0.494270753189E+02   -0.22360E-05   -0.37829E-07  6392   0.148E-02    0.123E-03
DAV:   7    -0.494270753803E+02   -0.61469E-07   -0.82485E-08  3832   0.270E-03
   1 F= -.49427075E+02 E0= -.49426518E+02  d E =-.111513E-02
  in kB       7.58935     7.58935     7.58935     0.00000     0.00000    -0.00000
  external pressure =        7.59 kB  Pullay stress =        0.00 kB

ZnCl2 at 0.5 GPa, as DFT relaxed it:
P42/nmc (origin choice 1); a 3.654, b 3.654, c 10.338, α 90.0, β 90.0, γ 90.0
Zn 2a 0.000 0.000 0.000
Cl 4d 0.500 0.000 0.130
Zn has 4 Cl at 2.27 Å.

VASP's OSZICAR for ZnCl2 at 0.5 GPa, and the stress from its OUTCAR, to which the script adds a correction for the finite basis (the Pulay stress):
       N       E                     dE             d eps       ncg     rms          rms(c)
DAV:   1    -0.484327192984E+02   -0.48433E+02   -0.14984E+00  2528   0.309E+01    0.184E+00
DAV:   2    -0.483807380700E+02    0.51981E-01   -0.41279E-01  2360   0.273E+01    0.931E-01
DAV:   3    -0.483833524196E+02   -0.26143E-02   -0.15944E-02  2752   0.406E+00    0.547E-01
DAV:   4    -0.483833021990E+02    0.50221E-04   -0.44358E-03  3040   0.114E+00    0.734E-02
DAV:   5    -0.483832380573E+02    0.64142E-04   -0.64937E-04  2816   0.663E-01    0.394E-02
DAV:   6    -0.483832332011E+02    0.48561E-05   -0.91175E-05  2720   0.715E-02    0.250E-02
DAV:   7    -0.483832495827E+02   -0.16382E-04   -0.78345E-06  2104   0.205E-02    0.135E-02
DAV:   8    -0.483832437733E+02    0.58094E-05   -0.90677E-07  1360   0.452E-02    0.352E-03
DAV:   9    -0.483832438995E+02   -0.12621E-06   -0.10386E-06  1280   0.108E-02
   1 F= -.48383244E+02 E0= -.48383244E+02  d E =-.161760E-11
  in kB       4.43642     4.43642     4.79204     0.00000     0.00000    -0.00000
  external pressure =        4.55 kB  Pullay stress =        0.00 kB

CsZnCl3 at 0.5 GPa, as DFT relaxed it:
P63/mmc; a 7.095, b 7.095, c 5.969, α 90.0, β 90.0, γ 120.0
Cs 2d 0.333 0.667 0.750
Zn 2a 0.000 0.000 0.000
Cl 6h 0.841 0.683 0.750
Cs has 12 Cl at 3.55–3.68 Å; Zn has 6 Cl at 2.46 Å.

VASP's OSZICAR for CsZnCl3 at 0.5 GPa, and the stress from its OUTCAR, to which the script adds a correction for the finite basis (the Pulay stress):
       N       E                     dE             d eps       ncg     rms          rms(c)
DAV:   1    -0.122401792625E+03   -0.12240E+03   -0.26227E+00  2160   0.258E+01    0.269E+00
DAV:   2    -0.122347873597E+03    0.53919E-01   -0.46646E-01  2224   0.210E+01    0.190E+00
DAV:   3    -0.122348532134E+03   -0.65854E-03   -0.32136E-02  2552   0.249E+00    0.106E+00
DAV:   4    -0.122348806774E+03   -0.27464E-03   -0.68401E-03  2728   0.104E+00    0.170E-01
DAV:   5    -0.122348705301E+03    0.10147E-03   -0.13818E-03  2392   0.560E-01    0.794E-02
DAV:   6    -0.122348704682E+03    0.61884E-06   -0.19151E-04  2528   0.260E-01    0.284E-02
DAV:   7    -0.122348708048E+03   -0.33658E-05   -0.19610E-05  1880   0.791E-02    0.112E-02
DAV:   8    -0.122348711255E+03   -0.32073E-05   -0.14565E-06  1160   0.238E-02    0.177E-03
DAV:   9    -0.122348711297E+03   -0.41437E-07   -0.11458E-06  1128   0.234E-02
   1 F= -.12234871E+03 E0= -.12234871E+03  d E =-.107184E-25
  in kB       4.47771     4.47771     4.77850     0.00000     0.00000    -0.00000
  external pressure =        4.58 kB  Pullay stress =        0.00 kB

K2ZnCl4 at 0.5 GPa, as DFT relaxed it:
P21/c; a 6.594, b 9.439, c 12.424, α 90.0, β 106.1, γ 90.0
K 4e 0.279 0.855 0.008
K 4e 0.904 0.905 0.666
Zn 4e 0.618 0.647 0.820
Cl 4e 0.295 0.541 0.065
Cl 4e 0.722 0.597 0.664
Cl 4e 0.269 0.808 0.277
Cl 4e 0.199 0.343 0.601
K has 7 Cl at 3.04–3.39 Å; Zn has 4 Cl at 2.25–2.27 Å.

VASP's OSZICAR for K2ZnCl4 at 0.5 GPa, and the stress from its OUTCAR, to which the script adds a correction for the finite basis (the Pulay stress):
       N       E                     dE             d eps       ncg     rms          rms(c)
DAV:   1    -0.245813641149E+03   -0.24581E+03   -0.50716E+00  4976   0.129E+01    0.327E+00
DAV:   2    -0.245766881300E+03    0.46760E-01   -0.61029E-01  5888   0.118E+01    0.217E+00
DAV:   3    -0.245770716518E+03   -0.38352E-02   -0.58237E-02  6432   0.354E+00    0.102E+00
DAV:   4    -0.245772115309E+03   -0.13988E-02   -0.14342E-02  6464   0.682E-01    0.322E-01
DAV:   5    -0.245771934104E+03    0.18121E-03   -0.17029E-03  5896   0.358E-01    0.210E-01
DAV:   6    -0.245771916014E+03    0.18090E-04   -0.85665E-04  6080   0.149E-01    0.624E-02
DAV:   7    -0.245771944982E+03   -0.28968E-04   -0.15560E-04  5000   0.197E-01    0.308E-02
DAV:   8    -0.245771960018E+03   -0.15036E-04   -0.19772E-05  3688   0.667E-02    0.222E-02
DAV:   9    -0.245771953825E+03    0.61923E-05   -0.52041E-06  2968   0.322E-02
   1 F= -.24577195E+03 E0= -.24577195E+03  d E =-.156551E-12
  in kB       4.73164     5.03954     4.92981     0.00000     0.00000     0.04427
  external pressure =        4.90 kB  Pullay stress =        0.00 kB

Cs3Tl2Cl9 at 0.5 GPa, as DFT relaxed it:
R-3c; a 12.663, b 12.663, c 17.908, α 90.0, β 90.0, γ 120.0
Cs 18e 0.005 0.333 0.083
Tl 12c 0.333 0.667 0.313
Cl 18e 0.175 0.667 0.417
Cl 36f 0.158 0.487 0.252
Cs has 12 Cl at 3.58–3.71 Å; Tl has 6 Cl at 2.50–2.74 Å.

VASP's OSZICAR for Cs3Tl2Cl9 at 0.5 GPa, and the stress from its OUTCAR, to which the script adds a correction for the finite basis (the Pulay stress):
       N       E                     dE             d eps       ncg     rms          rms(c)
DAV:   1    -0.516814440670E+03   -0.51681E+03   -0.56220E+00  2768   0.115E+01    0.425E+00
DAV:   2    -0.516807071351E+03    0.73693E-02   -0.29638E-01  3160   0.292E+00    0.320E+00
DAV:   3    -0.516807597715E+03   -0.52636E-03   -0.30607E-02  2952   0.738E-01    0.162E+00
DAV:   4    -0.516809302569E+03   -0.17049E-02   -0.74185E-03  2680   0.351E-01    0.184E-01
DAV:   5    -0.516809354637E+03   -0.52068E-04   -0.66016E-04  3008   0.135E-01    0.820E-02
DAV:   6    -0.516809403336E+03   -0.48699E-04   -0.30966E-04  2928   0.570E-02    0.228E-02
DAV:   7    -0.516809381758E+03    0.21578E-04   -0.79952E-05  2464   0.372E-02    0.140E-02
DAV:   8    -0.516809382124E+03   -0.36561E-06   -0.22975E-05  1736   0.158E-02
   1 F= -.51680938E+03 E0= -.51680938E+03  d E =-.356694E-20
  in kB       4.97659     4.97659     5.09684    -0.00000    -0.00000     0.00000
  external pressure =        5.02 kB  Pullay stress =        0.00 kB

KAuCl4 at 0.5 GPa, as DFT relaxed it:
P21/c; a 8.441, b 6.256, c 11.970, α 90.0, β 96.0, γ 90.0
K 4e 0.708 0.951 0.681
Au 2a 0.000 0.500 0.500
Au 2b 0.500 0.500 0.500
Cl 4e 0.827 0.762 0.427
Cl 4e 0.991 0.337 0.327
Cl 4e 0.365 0.702 0.049
Cl 4e 0.602 0.049 0.184
K has 9 Cl at 3.11–3.51 Å; Au has 4 Cl at 2.30 Å.

VASP's OSZICAR for KAuCl4 at 0.5 GPa, and the stress from its OUTCAR, to which the script adds a correction for the finite basis (the Pulay stress):
       N       E                     dE             d eps       ncg     rms          rms(c)
DAV:   1    -0.349890071759E+03   -0.34989E+03   -0.59017E+00  5232   0.246E+01    0.151E+01
DAV:   2    -0.349743886752E+03    0.14619E+00   -0.52182E-01  5640   0.939E+00    0.627E+00
DAV:   3    -0.349755750768E+03   -0.11864E-01   -0.24285E-01  6144   0.249E+00    0.163E+00
DAV:   4    -0.349753871416E+03    0.18794E-02   -0.33981E-02  6024   0.238E+00    0.985E-01
DAV:   5    -0.349753626847E+03    0.24457E-03   -0.81669E-03  5880   0.117E+00    0.238E-01
DAV:   6    -0.349753530587E+03    0.96260E-04   -0.14693E-03  5880   0.238E-01    0.136E-01
DAV:   7    -0.349753400388E+03    0.13020E-03   -0.56779E-04  6120   0.263E-01    0.416E-02
DAV:   8    -0.349753411762E+03   -0.11373E-04   -0.19523E-04  4936   0.595E-02    0.324E-02
DAV:   9    -0.349753410153E+03    0.16089E-05   -0.74774E-06  2760   0.251E-02
   1 F= -.34975341E+03 E0= -.34975341E+03  d E =-.481698E-18
  in kB       4.00479     3.99988     3.97753     0.00000     0.00000    -0.04847
  external pressure =        3.99 kB  Pullay stress =        0.00 kB
